# Excerpts of the DFT runs: Cd5Bi6PbO18F6

Calculated with VASP (r²SCAN+rVV10).

The nominal charges in Cd5Bi6PbO18F6 are Cd +2, Bi +5, Pb +2, O -2 and F -1.

VASP, the last line of OSZICAR for every state that had DFT:
polymorph F1, state F1-1, 36 atoms: 1 F= -.67272395E+03 E0= -.67272395E+03  d E =-.339004E-71  mag=     4.0000
    E0 / atoms = -672.72395 / 36 = -18.68678 eV
polymorph F1-3, state F1-3, 36 atoms: 1 F= -.67265470E+03 E0= -.67265470E+03  d E =-.951620-115  mag=     4.0000
    E0 / atoms = -672.65470 / 36 = -18.68485 eV
polymorph F1, state F1-6, 36 atoms: 1 F= -.67264747E+03 E0= -.67264747E+03  d E =-.160743E-43  mag=     4.0000
    E0 / atoms = -672.64747 / 36 = -18.68465 eV
polymorph F2, state F2-1, 36 atoms: 1 F= -.67248812E+03 E0= -.67248812E+03  d E =-.612489-113  mag=     4.0000
    E0 / atoms = -672.48812 / 36 = -18.68023 eV
polymorph F2, state F2-6, 36 atoms: 1 F= -.67237542E+03 E0= -.67237542E+03  d E =-.235795-106  mag=     4.0000
    E0 / atoms = -672.37542 / 36 = -18.67709 eV
polymorph S186, state S186, 36 atoms: 1 F= -.67228144E+03 E0= -.67228144E+03  d E =-.128390E-27
    E0 / atoms = -672.28144 / 36 = -18.67448 eV
polymorph F1, state F1-59, 36 atoms: 1 F= -.67226019E+03 E0= -.67226019E+03  d E =-.214528E-17  mag=     4.0000
    E0 / atoms = -672.26019 / 36 = -18.67389 eV
polymorph F2, state F2-19, 36 atoms: 1 F= -.67224748E+03 E0= -.67224748E+03  d E =-.130890E-85  mag=     4.0000
    E0 / atoms = -672.24748 / 36 = -18.67354 eV
polymorph F1, state F1-196, 36 atoms: 1 F= -.67203643E+03 E0= -.67203643E+03  d E =-.935499E-13  mag=     4.0000
    E0 / atoms = -672.03643 / 36 = -18.66768 eV
polymorph S153, state S153, 36 atoms: 1 F= -.67199848E+03 E0= -.67199848E+03  d E =-.903827E-64  mag=     4.0000
    E0 / atoms = -671.99848 / 36 = -18.66662 eV
polymorph S596, state S596, 36 atoms: 1 F= -.67188092E+03 E0= -.67188092E+03  d E =-.135165E-31
    E0 / atoms = -671.88092 / 36 = -18.66336 eV
polymorph F2, state F2-45, 36 atoms: 1 F= -.67184333E+03 E0= -.67184333E+03  d E =-.586144E-50  mag=     4.0000
    E0 / atoms = -671.84333 / 36 = -18.66231 eV
polymorph F1, state F1-SQS, 36 atoms: 1 F= -.66603278E+03 E0= -.66603278E+03  d E =-.238987E-42  mag=     2.0000
    E0 / atoms = -666.03278 / 36 = -18.50091 eV
The same for the competing phases that are in no reaction up to 1200 K:
Bi2O3, 20 atoms: 1 F= -.55889882E+03 E0= -.55889882E+03  d E =-.991819E-92
    E0 / atoms = -558.89882 / 20 = -27.94494 eV
Bi12O19Pb, 32 atoms: 1 F= -.90182798E+03 E0= -.90182798E+03  d E =-.318204-160
    E0 / atoms = -901.82798 / 32 = -28.18212 eV
F2Pb (a lone molecule), 3 atoms: 1 F= -.66285175E+02 E0= -.66285175E+02  d E =-.177705E-42
    E0 / atoms = -66.28517 / 3 = -22.09506 eV
BiF3 (a lone molecule), 4 atoms: 1 F= -.74486733E+02 E0= -.74486733E+02  d E =-.320974E-34
    E0 / atoms = -74.48673 / 4 = -18.62168 eV
Cd (a lone atom), 1 atom: 1 F= -.18427682E+02 E0= -.18427682E+02  d E =-.301258E-12
    E0 / atoms = -18.42768 / 1 = -18.42768 eV

VASP's OSZICAR for state F1-1:
       N       E                     dE             d eps       ncg     rms          rms(c)
DAV:   1     0.724800984944E+04    0.72480E+04   -0.16045E+05 14250   0.276E+03
DAV:   2     0.136636958480E+04   -0.58816E+04   -0.55534E+04 13288   0.109E+03
DAV:   3    -0.383225563537E+03   -0.17496E+04   -0.16312E+04 15912   0.597E+02
DAV:   4    -0.768771523035E+03   -0.38555E+03   -0.36760E+03 20282   0.311E+02
DAV:   5    -0.797835181755E+03   -0.29064E+02   -0.28305E+02 20448   0.104E+02
DAV:   6    -0.799352463527E+03   -0.15173E+01   -0.15000E+01 20480   0.218E+01    0.480E+01
DAV:   7    -0.678516838846E+03    0.12084E+03   -0.25589E+01 16984   0.678E+01    0.406E+01
DAV:   8    -0.671752327858E+03    0.67645E+01   -0.72606E+01 21952   0.499E+01    0.315E+01
DAV:   9    -0.672390913012E+03   -0.63859E+00   -0.10616E+01 17552   0.207E+01    0.223E+01
DAV:  10    -0.673833808600E+03   -0.14429E+01   -0.46766E+00 20352   0.166E+01    0.124E+01
DAV:  11    -0.672775054234E+03    0.10588E+01   -0.22362E+00 19280   0.141E+01    0.336E+00
DAV:  12    -0.672719985163E+03    0.55069E-01   -0.11046E+00 21424   0.587E+00    0.901E-01
DAV:  13    -0.672721340781E+03   -0.13556E-02   -0.77680E-02 18864   0.156E+00    0.710E-01
DAV:  14    -0.672721786173E+03   -0.44539E-03   -0.11480E-02 19240   0.797E-01    0.267E-01
DAV:  15    -0.672723649548E+03   -0.18634E-02   -0.40866E-03 20096   0.371E-01    0.165E-01
DAV:  16    -0.672723823517E+03   -0.17397E-03   -0.17388E-03 20296   0.366E-01    0.111E-01
DAV:  17    -0.672723944800E+03   -0.12128E-03   -0.46552E-04 17168   0.159E-01    0.426E-02
DAV:  18    -0.672723957902E+03   -0.13102E-04   -0.11125E-04 16296   0.613E-02    0.322E-02
DAV:  19    -0.672723949422E+03    0.84795E-05   -0.66520E-05 13544   0.916E-02
   1 F= -.67272395E+03 E0= -.67272395E+03  d E =-.339004E-71  mag=     4.0000

VASP's OUTCAR for state F1-1, positions and forces, with the atoms in the order O O O O O O O O O O O O O O O O O O F F F F F F Cd Cd Cd Cd Cd Pb Bi Bi Bi Bi Bi Bi:
 POSITION                                       TOTAL-FORCE (eV/Angst)
 -----------------------------------------------------------------------------------
      2.52549     -0.41805      8.78554        -0.008658      0.004114     -0.004426
      3.19812      2.59262      9.53384         0.017391     -0.000810     -0.007355
      2.32297      0.82237     11.40676        -0.008894     -0.008579     -0.007210
     -0.19213      0.61997      7.38922         0.007131      0.004019      0.008756
     -0.01641      7.49219      4.61346        -0.004620      0.001563     -0.004367
     -0.61003      7.10369      9.87014         0.006049     -0.004631     -0.001987
     -0.09818      3.81916      9.78248         0.007700     -0.014475     -0.004143
      0.50212      2.69696      3.08899        -0.003580     -0.004872     -0.004594
      3.25195      7.06191      5.95501         0.007382      0.001631     -0.003856
      1.40145      4.62894      5.11862         0.007849      0.011787     -0.010754
     -0.16840      0.23516      1.41113        -0.006275      0.003431      0.003740
      1.44141      3.15158      2.47919         0.006698      0.003372     -0.000891
      2.96184      5.06872      8.16097         0.001723     -0.007342      0.009064
      2.24195      7.72027      0.76894         0.004520      0.007364      0.007087
      2.72035      5.60855     11.30472         0.002168     -0.010507      0.000738
     -0.05832      5.63553      7.46109         0.000074      0.004696     -0.003576
     -0.43576      1.33753     11.65127         0.000938      0.010860     -0.001807
      1.37426      3.62940      5.79542        -0.008389     -0.004514      0.014953
      2.75829      5.86979      2.95688        -0.008307     -0.002992      0.000909
     -0.16680      5.40319      2.47425         0.003953     -0.002297     -0.000422
      2.69390      1.54413      6.75830        -0.004345      0.003108     -0.002307
      4.16958      3.70728      5.28220         0.012600      0.000275      0.001350
      3.12602      4.30311      0.23268        -0.002513     -0.003866     -0.002010
      3.09372      0.77867      3.49859        -0.001879     -0.001592     -0.000100
      1.24232      5.55795      9.60858         0.002907     -0.003397      0.001601
      1.16999      7.31283      6.47256        -0.000355     -0.007809      0.001225
      4.34853      5.64743      4.47643        -0.004896     -0.004348      0.003746
      3.92861      6.18568      1.01117        -0.002265      0.002497     -0.003377
      1.05972      7.33894      2.72671         0.002096     -0.001359      0.001150
     -1.51270     -0.53547     11.67129        -0.002356     -0.014516      0.003248
     -1.39212      3.27469     11.38264        -0.007330      0.015151     -0.000481
      1.44569      1.33545      9.52952        -0.009303      0.009359      0.000088
     -1.23693      3.53615      7.88918        -0.005430     -0.007034     -0.015413
     -1.12600      0.99533      5.33471         0.004582      0.013087      0.013452
     -1.60674      6.90066      8.03548        -0.006027     -0.005326     -0.002185
      3.70803      1.57697      1.08086        -0.000338      0.013950      0.010153
 -----------------------------------------------------------------------------------
    total drift:                               -0.001195      0.011681     -0.000371
